# A search under pressure: MnAg2B12O21

DFT here is VASP in r²SCAN+rVV10.

P1 at 12 GPa, as DFT relaxed it:
P1; a 6.185, b 7.234, c 7.337, α 61.6, β 73.1, γ 73.2
Mn 0.970 0.665 0.653
Ag 0.971 0.992 0.034
Ag 0.968 0.350 0.330
B 0.350 0.279 0.636
B 0.738 0.387 0.045
B 0.595 0.405 0.761
B 0.201 0.312 0.965
B 0.342 0.622 0.962
B 0.727 0.721 0.392
B 0.596 0.747 0.087
B 0.207 0.640 0.312
B 0.333 0.954 0.303
B 0.748 0.051 0.720
B 0.602 0.074 0.427
B 0.196 0.976 0.645
O 0.241 0.496 0.521
O 0.353 0.479 0.862
O 0.235 0.201 0.845
O 0.589 0.275 0.654
O 0.973 0.107 0.666
O 0.705 0.289 0.934
O 0.711 0.251 0.268
O 0.255 0.831 0.842
O 0.354 0.808 0.203
O 0.217 0.547 0.180
O 0.580 0.602 0.999
O 0.968 0.460 0.956
O 0.716 0.630 0.265
O 0.696 0.589 0.613
O 0.233 0.168 0.179
O 0.365 0.144 0.529
O 0.210 0.874 0.514
O 0.577 0.938 0.333
O 0.967 0.767 0.356
O 0.731 0.952 0.595
O 0.687 0.924 0.937
Mn has 6 O at 1.95–2.12 Å; Ag has 6 O at 2.10–2.47 Å; B has 4 O at 1.37–1.58 Å.

VASP's OSZICAR for P1 at 12 GPa, and the stress from its OUTCAR, to which the script adds a correction for the finite basis (the Pulay stress):
       N       E                     dE             d eps       ncg     rms          rms(c)
DAV:   1     0.370968971335E+04    0.37097E+04   -0.12435E+05 34354   0.198E+03
DAV:   2     0.321821663829E+02   -0.36775E+04   -0.33882E+04 31798   0.103E+03
DAV:   3    -0.429842246329E+03   -0.46202E+03   -0.44533E+03 40408   0.347E+02
DAV:   4    -0.453975581505E+03   -0.24133E+02   -0.23668E+02 41432   0.918E+01
DAV:   5    -0.455297880843E+03   -0.13223E+01   -0.12944E+01 37216   0.166E+01
DAV:   6    -0.455439587989E+03   -0.14171E+00   -0.13994E+00 40168   0.678E+00    0.409E+01
DAV:   7    -0.352234900815E+03    0.10320E+03   -0.75905E+01 39184   0.574E+01    0.257E+01
DAV:   8    -0.346017494356E+03    0.62174E+01   -0.29731E+01 40736   0.277E+01    0.179E+01
DAV:   9    -0.342795954137E+03    0.32215E+01   -0.13288E+01 39064   0.177E+01    0.122E+01
DAV:  10    -0.341851703897E+03    0.94425E+00   -0.40036E+00 41152   0.211E+01    0.916E+00
DAV:  11    -0.341918828116E+03   -0.67124E-01   -0.13789E+00 39136   0.116E+01    0.498E+00
DAV:  12    -0.341936062677E+03   -0.17235E-01   -0.75201E-01 39464   0.550E+00    0.327E+00
DAV:  13    -0.342005824061E+03   -0.69761E-01   -0.93235E-01 39956   0.118E+01    0.278E+00
DAV:  14    -0.341994674963E+03    0.11149E-01   -0.11975E-01 40156   0.374E+00    0.171E+00
DAV:  15    -0.341994126877E+03    0.54809E-03   -0.57107E-02 39914   0.252E+00    0.706E-01
DAV:  16    -0.341994394527E+03   -0.26765E-03   -0.14481E-02 41656   0.168E+00    0.355E-01
DAV:  17    -0.341994488535E+03   -0.94008E-04   -0.45365E-03 39734   0.649E-01    0.185E-01
DAV:  18    -0.341994802689E+03   -0.31415E-03   -0.70850E-04 40824   0.250E-01    0.920E-02
DAV:  19    -0.341994774089E+03    0.28599E-04   -0.45828E-04 40260   0.238E-01    0.557E-02
DAV:  20    -0.341994812224E+03   -0.38134E-04   -0.10340E-04 31320   0.103E-01    0.427E-02
DAV:  21    -0.341994820192E+03   -0.79687E-05   -0.16435E-05 19224   0.738E-02
   1 F= -.34199482E+03 E0= -.34199481E+03  d E =-.196535E-04  mag=     4.9997
  in kB     115.05186   115.15448   115.25250     0.00560    -0.01896    -0.06458
  external pressure =      115.15 kB  Pullay stress =        0.00 kB

P2 at 12 GPa, as DFT relaxed it:
P1; a 6.188, b 7.242, c 7.292, α 61.9, β 73.3, γ 73.3
Mn 0.969 0.661 0.655
Ag 0.971 0.985 0.025
Ag 0.971 0.326 0.376
B 0.347 0.280 0.636
B 0.741 0.385 0.051
B 0.596 0.404 0.764
B 0.201 0.311 0.971
B 0.346 0.618 0.966
B 0.726 0.721 0.390
B 0.594 0.742 0.093
B 0.205 0.641 0.308
B 0.331 0.956 0.299
B 0.735 0.046 0.727
B 0.604 0.076 0.421
B 0.208 0.969 0.647
O 0.240 0.496 0.519
O 0.357 0.477 0.863
O 0.230 0.205 0.844
O 0.588 0.272 0.657
O 0.972 0.094 0.685
O 0.713 0.288 0.933
O 0.710 0.249 0.269
O 0.272 0.830 0.839
O 0.352 0.807 0.204
O 0.211 0.554 0.173
O 0.582 0.598 0.002
O 0.970 0.461 0.961
O 0.719 0.631 0.262
O 0.698 0.587 0.613
O 0.237 0.167 0.179
O 0.362 0.143 0.529
O 0.207 0.874 0.515
O 0.575 0.936 0.334
O 0.966 0.769 0.356
O 0.729 0.951 0.597
O 0.674 0.926 0.941
Mn has 6 O at 1.94–2.13 Å; Ag has 5 or 6 O at 2.08–2.31 Å; B has 4 O at 1.38–1.56 Å.

VASP's OSZICAR for P2 at 12 GPa, and the stress from its OUTCAR, to which the script adds a correction for the finite basis (the Pulay stress):
       N       E                     dE             d eps       ncg     rms          rms(c)
DAV:   1     0.370553624407E+04    0.37055E+04   -0.12398E+05 74184   0.195E+03
DAV:   2     0.205863485242E+02   -0.36849E+04   -0.33890E+04 68080   0.102E+03
DAV:   3    -0.431778857673E+03   -0.45237E+03   -0.43571E+03 86320   0.342E+02
DAV:   4    -0.454561806937E+03   -0.22783E+02   -0.22345E+02 88896   0.887E+01
DAV:   5    -0.455753205528E+03   -0.11914E+01   -0.11668E+01 79112   0.158E+01
DAV:   6    -0.455879400617E+03   -0.12620E+00   -0.12481E+00 86576   0.649E+00    0.409E+01
DAV:   7    -0.352050592284E+03    0.10383E+03   -0.69576E+01 83672   0.564E+01    0.240E+01
DAV:   8    -0.344906451706E+03    0.71441E+01   -0.12351E+01 86512   0.250E+01    0.146E+01
DAV:   9    -0.342057383878E+03    0.28491E+01   -0.88507E+00 87008   0.262E+01    0.895E+00
DAV:  10    -0.342002132981E+03    0.55251E-01   -0.13541E+00 85544   0.787E+00    0.682E+00
DAV:  11    -0.341991089274E+03    0.11044E-01   -0.97946E-01 79296   0.853E+00    0.277E+00
DAV:  12    -0.342053929043E+03   -0.62840E-01   -0.23715E-01 86376   0.393E+00    0.126E+00
DAV:  13    -0.342059099762E+03   -0.51707E-02   -0.64003E-02 85240   0.301E+00    0.642E-01
DAV:  14    -0.342062547094E+03   -0.34473E-02   -0.14946E-02 83952   0.131E+00    0.295E-01
DAV:  15    -0.342062313486E+03    0.23361E-03   -0.37307E-03 87688   0.620E-01    0.160E-01
DAV:  16    -0.342062669717E+03   -0.35623E-03   -0.76298E-04 86064   0.290E-01    0.698E-02
DAV:  17    -0.342062676307E+03   -0.65909E-05   -0.26013E-04 86400   0.145E-01    0.296E-02
DAV:  18    -0.342062692384E+03   -0.16077E-04   -0.28290E-05 48256   0.621E-02    0.157E-02
DAV:  19    -0.342062700965E+03   -0.85812E-05   -0.13963E-05 37448   0.490E-02
   1 F= -.34206270E+03 E0= -.34206269E+03  d E =-.206763E-04  mag=     5.0000
  in kB     115.23927   115.29213   115.68756    -0.08890    -0.14646     0.08250
  external pressure =      115.41 kB  Pullay stress =        0.00 kB

P3 at 12 GPa, as DFT relaxed it:
P1; a 6.740, b 6.753, c 7.599, α 113.5, β 97.5, γ 113.7
Mn 0.495 0.989 0.526
Ag 0.163 0.674 0.863
Ag 0.883 0.387 0.188
B 0.745 0.478 0.559
B 0.691 0.569 0.895
B 0.020 0.159 0.829
B 0.957 0.209 0.500
B 0.404 0.167 0.884
B 0.418 0.170 0.218
B 0.631 0.898 0.163
B 0.611 0.886 0.823
B 0.024 0.887 0.229
B 0.021 0.883 0.554
B 0.352 0.489 0.485
B 0.343 0.493 0.153
O 0.445 0.967 0.836
O 0.847 0.638 0.085
O 0.516 0.309 0.794
O 0.806 0.633 0.767
O 0.842 0.093 0.911
O 0.182 0.414 0.962
O 0.894 0.033 0.281
O 0.445 0.319 0.104
O 0.483 0.341 0.436
O 0.186 0.973 0.136
O 0.582 0.090 0.189
O 0.509 0.755 0.250
O 0.787 0.278 0.541
O 0.589 0.748 0.946
O 0.188 0.412 0.583
O 0.146 0.017 0.783
O 0.875 0.621 0.472
O 0.148 0.915 0.422
O 0.918 0.051 0.598
O 0.542 0.737 0.608
O 0.235 0.456 0.296
Mn has 6 O at 2.09–2.48 Å; Ag has 5 O at 2.13–2.29 Å; B has 4 O at 1.39–1.56 Å.

VASP's OSZICAR for P3 at 12 GPa, and the stress from its OUTCAR, to which the script adds a correction for the finite basis (the Pulay stress):
       N       E                     dE             d eps       ncg     rms          rms(c)
DAV:   1     0.369466979573E+04    0.36947E+04   -0.12581E+05 90768   0.195E+03
DAV:   2     0.139500026240E+02   -0.36807E+04   -0.33876E+04 82616   0.102E+03
DAV:   3    -0.432034073710E+03   -0.44598E+03   -0.43012E+03104352   0.339E+02
DAV:   4    -0.454513049578E+03   -0.22479E+02   -0.21998E+02107632   0.882E+01
DAV:   5    -0.455703061227E+03   -0.11900E+01   -0.11637E+01 96240   0.156E+01
DAV:   6    -0.455830587508E+03   -0.12753E+00   -0.12593E+00104032   0.638E+00    0.395E+01
DAV:   7    -0.352159452793E+03    0.10367E+03   -0.71787E+01102312   0.496E+01    0.239E+01
DAV:   8    -0.344733493689E+03    0.74260E+01   -0.12178E+01103920   0.214E+01    0.145E+01
DAV:   9    -0.341488069989E+03    0.32454E+01   -0.11018E+01104208   0.305E+01    0.137E+01
DAV:  10    -0.341616585779E+03   -0.12852E+00   -0.16922E+00105040   0.161E+01    0.792E+00
DAV:  11    -0.341643965859E+03   -0.27380E-01   -0.18101E+00100936   0.159E+01    0.678E+00
DAV:  12    -0.341669814865E+03   -0.25849E-01   -0.32607E-01103120   0.681E+00    0.485E+00
DAV:  13    -0.341627292258E+03    0.42523E-01   -0.21719E-01104792   0.970E+00    0.178E+00
DAV:  14    -0.341633831930E+03   -0.65397E-02   -0.77169E-02108016   0.343E+00    0.101E+00
DAV:  15    -0.341635365346E+03   -0.15334E-02   -0.54836E-03103832   0.101E+00    0.471E-01
DAV:  16    -0.341635587894E+03   -0.22255E-03   -0.60641E-03100712   0.808E-01    0.589E-01
DAV:  17    -0.341634937588E+03    0.65031E-03   -0.13784E-03107344   0.583E-01    0.933E-02
DAV:  18    -0.341635130578E+03   -0.19299E-03   -0.50310E-04103080   0.221E-01    0.461E-02
DAV:  19    -0.341635149743E+03   -0.19165E-04   -0.67969E-05 78208   0.938E-02    0.832E-02
DAV:  20    -0.341635139670E+03    0.10073E-04   -0.23106E-05 51584   0.748E-02
   1 F= -.34163514E+03 E0= -.34161517E+03  d E =-.399368E-01  mag=     6.5220
  in kB     115.40892   115.41030   115.29753    -0.14090    -0.03747    -0.11457
  external pressure =      115.37 kB  Pullay stress =        0.00 kB

S1 at 12 GPa, as DFT relaxed it:
P1; a 4.495, b 9.022, c 9.033, α 60.6, β 89.1, γ 89.5
Mn 0.005 0.006 0.992
Ag 0.420 0.318 0.339
Ag 0.578 0.649 0.672
B 0.017 0.807 0.868
B 0.903 0.188 0.123
B 0.114 0.889 0.298
B 0.053 0.321 0.810
B 0.942 0.693 0.189
B 0.979 0.132 0.674
B 0.232 0.414 0.000
B 0.318 0.615 0.389
B 0.723 0.397 0.583
B 0.645 0.603 0.028
B 0.325 0.963 0.618
B 0.750 0.994 0.407
O 0.828 0.672 0.891
O 0.164 0.108 0.560
O 0.995 0.895 0.440
O 0.010 0.336 0.115
O 0.096 0.563 0.326
O 0.905 0.448 0.668
O 0.678 0.628 0.162
O 0.255 0.821 0.761
O 0.679 0.118 0.250
O 0.275 0.395 0.863
O 0.359 0.778 0.349
O 0.754 0.249 0.584
O 0.138 0.786 0.030
O 0.172 0.181 0.783
O 0.169 0.061 0.151
O 0.845 0.971 0.814
O 0.873 0.840 0.212
O 0.819 0.212 0.954
O 0.417 0.502 0.042
O 0.584 0.956 0.546
O 0.482 0.491 0.511
Mn has 6 O at 1.89–1.93 Å; Ag has 7 or 8 O at 2.27–2.76 Å; B has 3 or 4 O at 1.33–1.58 Å.

VASP's OSZICAR for S1 at 12 GPa, and the stress from its OUTCAR, to which the script adds a correction for the finite basis (the Pulay stress):
       N       E                     dE             d eps       ncg     rms          rms(c)
DAV:   1     0.373274223049E+04    0.37327E+04   -0.12088E+05 20156   0.190E+03
DAV:   2     0.706147715721E+02   -0.36621E+04   -0.33751E+04 20204   0.996E+02
DAV:   3    -0.430496584172E+03   -0.50111E+03   -0.47949E+03 25800   0.351E+02
DAV:   4    -0.457948314606E+03   -0.27452E+02   -0.26888E+02 26568   0.981E+01
DAV:   5    -0.459275754167E+03   -0.13274E+01   -0.12998E+01 23584   0.173E+01
DAV:   6    -0.459414302619E+03   -0.13855E+00   -0.13708E+00 25736   0.707E+00    0.413E+01
DAV:   7    -0.352160153659E+03    0.10725E+03   -0.43489E+01 24528   0.618E+01    0.208E+01
DAV:   8    -0.344653592407E+03    0.75066E+01   -0.17585E+01 26112   0.265E+01    0.131E+01
DAV:   9    -0.343463662561E+03    0.11899E+01   -0.45252E+00 26160   0.273E+01    0.900E+00
DAV:  10    -0.343410914013E+03    0.52749E-01   -0.13146E+00 24520   0.233E+01    0.585E+00
DAV:  11    -0.343278220487E+03    0.13269E+00   -0.80455E-01 26364   0.112E+01    0.329E+00
DAV:  12    -0.343357496297E+03   -0.79276E-01   -0.21047E-01 26232   0.517E+00    0.133E+00
DAV:  13    -0.343362843563E+03   -0.53473E-02   -0.63658E-02 25856   0.526E+00    0.518E-01
DAV:  14    -0.343361612292E+03    0.12313E-02   -0.11468E-02 24762   0.160E+00    0.202E-01
DAV:  15    -0.343362697756E+03   -0.10855E-02   -0.19980E-03 25624   0.432E-01    0.124E-01
DAV:  16    -0.343362886090E+03   -0.18833E-03   -0.82304E-04 25466   0.380E-01    0.385E-02
DAV:  17    -0.343362928545E+03   -0.42456E-04   -0.13274E-04 23890   0.831E-02    0.261E-02
DAV:  18    -0.343362934227E+03   -0.56811E-05   -0.13818E-05 12594   0.764E-02
   1 F= -.34336293E+03 E0= -.34336293E+03  d E =-.148000E-38  mag=     3.0006
  in kB     115.08362   115.35599   115.67153     0.11247    -0.00020     0.21982
  external pressure =      115.37 kB  Pullay stress =        0.00 kB

MnO2 at 12 GPa, as DFT relaxed it:
Pnnm; a 4.207, b 4.414, c 2.820, α 90.0, β 90.0, γ 90.0
Mn 2d 0.500 0.000 0.000
O 4g 0.274 0.168 0.500
Mn has 6 O at 1.85–1.86 Å.

VASP's OSZICAR for MnO2 at 12 GPa, and the stress from its OUTCAR, to which the script adds a correction for the finite basis (the Pulay stress):
       N       E                     dE             d eps       ncg     rms          rms(c)
DAV:   1     0.649887440970E+03    0.64989E+03   -0.36884E+04 17232   0.233E+03
DAV:   2    -0.738984095539E+02   -0.72379E+03   -0.67695E+03 18128   0.860E+02
DAV:   3    -0.106130693061E+03   -0.32232E+02   -0.31959E+02 19088   0.188E+02
DAV:   4    -0.106750255652E+03   -0.61956E+00   -0.61922E+00 16160   0.266E+01
DAV:   5    -0.106805868160E+03   -0.55613E-01   -0.55609E-01 18144   0.728E+00
DAV:   6    -0.106807875929E+03   -0.20078E-02   -0.20077E-02 18272   0.152E+00    0.387E+01
DAV:   7    -0.694865639697E+02    0.37321E+02   -0.23515E+01 16288   0.136E+02    0.143E+01
DAV:   8    -0.679777493980E+02    0.15088E+01   -0.23711E+01 22752   0.104E+02    0.993E+00
DAV:   9    -0.675609996156E+02    0.41675E+00   -0.56010E+00 20368   0.590E+01    0.442E+00
DAV:  10    -0.674359592626E+02    0.12504E+00   -0.44765E-01 18144   0.689E+00    0.223E+00
DAV:  11    -0.674601829625E+02   -0.24224E-01   -0.25118E-01 19120   0.489E+00    0.859E-01
DAV:  12    -0.674714637552E+02   -0.11281E-01   -0.14741E-02 19536   0.303E+00    0.358E-01
DAV:  13    -0.674719653778E+02   -0.50162E-03   -0.99772E-03 22656   0.123E+00    0.187E-01
DAV:  14    -0.674725202060E+02   -0.55483E-03   -0.48795E-04 19360   0.462E-01    0.154E-01
DAV:  15    -0.674722669062E+02    0.25330E-03   -0.12769E-03 22400   0.738E-01    0.266E-02
DAV:  16    -0.674722600544E+02    0.68518E-05   -0.66041E-05 21072   0.783E-02    0.212E-02
DAV:  17    -0.674722486794E+02    0.11375E-04   -0.16658E-05 13504   0.113E-01    0.430E-03
DAV:  18    -0.674722477374E+02    0.94208E-06   -0.13688E-06  9152   0.208E-02
   1 F= -.67472248E+02 E0= -.67472248E+02  d E =-.402698E-35  mag=     6.0000
  in kB     104.11200   104.10029   104.03021     0.00000     0.00000     0.00000
  external pressure =      104.08 kB  Pullay stress =        0.00 kB

B2O3 at 12 GPa, as DFT relaxed it:
Cmc21; a 7.634, b 4.460, c 4.058, α 90.0, β 90.0, γ 90.0
B 8b 0.163 0.834 0.932
O 4a 0.000 0.729 0.013
O 8b 0.301 0.636 0.075
B has 4 O at 1.37–1.49 Å.

VASP's OSZICAR for B2O3 at 12 GPa, and the stress from its OUTCAR, to which the script adds a correction for the finite basis (the Pulay stress):
       N       E                     dE             d eps       ncg     rms          rms(c)
DAV:   1    -0.893181258485E+02   -0.89318E+02   -0.18256E+00  5352   0.189E+01    0.108E+00
DAV:   2    -0.893101707582E+02    0.79551E-02   -0.88249E-02  6280   0.444E+00    0.579E-01
DAV:   3    -0.893106160746E+02   -0.44532E-03   -0.18377E-02  6848   0.130E+00    0.241E-01
DAV:   4    -0.893109406616E+02   -0.32459E-03   -0.28255E-03  6832   0.120E+00    0.116E-01
DAV:   5    -0.893107412365E+02    0.19943E-03   -0.70509E-04  6608   0.551E-01    0.165E-02
DAV:   6    -0.893107736960E+02   -0.32460E-04   -0.23366E-04  6584   0.114E-01    0.230E-02
DAV:   7    -0.893107684890E+02    0.52071E-05   -0.13700E-05  5784   0.767E-02    0.734E-03
DAV:   8    -0.893107686949E+02   -0.20590E-06   -0.40069E-06  3472   0.238E-02
   1 F= -.89310769E+02 E0= -.89310769E+02  d E =-.764486E-24
  in kB     115.99090   118.03851   117.58282     0.00000     0.00000     0.00000
  external pressure =      117.20 kB  Pullay stress =        0.00 kB
